# Molecular dynamics: survival, melting and thermal motion: La4Pr3Mo4O24, polymorph S111

The nominal charges in La4Pr3Mo4O24 are La +3, Pr +4, Mo +6 and O -2.

Heating polymorph S111 at 20 K/ps and zero pressure in the learned potential (280 atoms, classical nuclei, and no surface, so a crystal superheats); ± is the standard error over runs, or half the step between readings if larger
run   mean order stays under 0.25 (K)  all atoms flow (K)  run ended (K)
1     2120                             2160                2360, flowing
2     2120                             2200                2360, flowing
3     2120                             2200                2400, flowing
mean  2120 ± 20                        2187 ± 20

The melt less the crystal, both at 1520 K; ± is from five blocks of 8 ps in all, doubled for their correlation, and leaves out slower swings of the melt, which may not have settled in so short a run
enthalpy, the heat of melting (meV/atom)  96 ± 17
change of volume (Å³/atom)                2.25 ± 0.24

A slab of the crystal beside its melt, which began as a third of the box, 40 ps at each temperature after 4 ps of settling; the rise is between the run's first and last 6 ps, so it misses what melted sooner and can be small where the slab has gone; ± is from the enthalpy's scatter, allowing for its correlation; only growth shows that a run is below the melting point, since a slab can stand this long above it
T (K)  enthalpy's rise (% of the heat of melting)  slab's atoms still in place, steadiest element (%)  melt on the lattice (%)
1230   -15 ± 4                                     100                                                 7 to 9
1390   -5 ± 5                                      100                                                 7 to 5
1540   -3 ± 6                                      96                                                  4 to 5
1690   11 ± 9                                      69                                                  6 to 4
1850   30 ± 6                                      62                                                  4 to 5
2000   33 ± 10                                     6                                                   4 to 2

Fixed temperatures, 50 ps each; ± is from five blocks; the enthalpy is from the crystal at rest; order is 1 at rest, and falls to 0 in a liquid but also where whole layers slide or groups turn; moves are over the last 40 ps, after settling; relaxed is the last frame at 0 K against the start
T set (K)  found (K)  enthalpy (meV/atom)  V (Å³/atom)     mean order  elements' order  atoms beyond 2 Å, 6 Å (%)  relaxed (meV/atom)
300        306        78.0 ± 0.9           13.927 ± 0.006  0.97        0.96 to 0.99     0, 0                       -2.6
600        599        157.6 ± 2.0          14.107 ± 0.008  0.88        0.85 to 0.97     0, 0                       -2.2
925        930        250.3 ± 2.1          14.333 ± 0.014  0.77        0.71 to 0.94     2, 0                       -1.6
1250       1246       343.9 ± 3.4          14.595 ± 0.028  0.74        0.67 to 0.92     8, 0                       9.1
1550       1570       443.4 ± 2.9          14.777 ± 0.023  0.68        0.59 to 0.90     26, 1                      2.6

Straight lines through the runs set at 300, 600 and 925 K, against the temperatures found
volume expansion (10⁻⁶/K)  46 ± 2
heat capacity (k/atom)     3.21 ± 0.04

Motion with no defects put in: the thermal factor B at 300 K, which is 8π² times an atom's variance along one direction, among those that kept to one site; and the moves from start to end of 40 ps at 1550 K; D is an upper limit where under two atoms went 6 Å
element  B (Å²)       atoms in B  atoms beyond 2 Å  beyond 6 Å  D (cm²/s)
O        0.86 ± 0.04  192         72 of 192         3           2.75e-6 ± 4.11e-7
Mo       0.40 ± 0.02  32          0 of 32           0           not resolved
La       0.53 ± 0.02  32          0 of 32           0           not resolved
Pr       0.44 ± 0.02  24          0 of 24           0           not resolved

Configurations for which the potential warned that its answers are less reliable, which the errors here leave out
in                              share (%)
the heating                     58
the runs beside the melt        91
the runs at fixed temperatures  62

Wall time and hardware
Molecular dynamics (heating, beside the melt, fixed temperatures) in the learned potential, 280 to 840 atoms, 454778 configurations: 2712 s on one NVIDIA H100 shared with up to 1 other run
